# Thermal expansion and heat capacity: RbXeF3, polymorph S3

The nominal charges in RbXeF3 are Rb +1, Xe +2 and F -1.

Thermal expansion and heat capacity of polymorph S3, from harmonic phonons in the learned potential
| At 300 K | Value | Error bar | The bar covers |
| --- | --- | --- | --- |
| Volume expansion, first order (10⁻⁶/K) | 140.2 | ±41.5 | supercell, mesh and strain; the two theories; the potential against DFT |
| Volume expansion, quasi-harmonic over volume (10⁻⁶/K) | 179.8 | ±42.8 | the two theories; the fit's range; the potential against DFT |
| Grüneisen parameter, αBV/Cv | 1.37 | ±0.41 | supercell, mesh and strain; the two theories; the potential against DFT |
| Cp (J/(K mol of atoms)) | 24.17 | ±0.79 | supercell, mesh and strain; the expansion's bar |
| Vibrational entropy (J/(K mol of atoms)) | 37.69 | ±0.14 | supercell, mesh and strain; the potential against DFT |
| Static bulk modulus (GPa) | 17.3 | ±0.2 | supercell, mesh and strain; the potential against DFT |
| Bulk modulus, quasi-harmonic over volume (GPa) | 12.4 | ±0.2 | the fit's range; the potential against DFT |
| Cp (J/(g K)) | 0.441 | ±0.014 | supercell, mesh and strain; the expansion's bar |
| Debye temperature of the hot limit, from the mean square frequency (K) | 430 | not calculated | nothing |

Linear expansion of S3 at 300 K, to first order (10⁻⁶/K)
| Run | Along a | Along b | Along c | Least principal value | Middle | Greatest |
| --- | --- | --- | --- | --- | --- | --- |
| Main | 81.3 | 36.3 | 23.6 | 15.3 | 36.3 | 88.5 |
| Repeated with other settings | 82.2 | 36.4 | 24.1 | 16.5 | 36.4 | 88.9 |

Against temperature
| T (K) | Volume expansion, first order (10⁻⁶/K) | Volume expansion, quasi-harmonic over volume (10⁻⁶/K) | Cp, first order (J/(g K)) | Bulk modulus, quasi-harmonic over volume (GPa) |
| --- | --- | --- | --- | --- |
| 100 | 116.1 | 127.0 | 0.303 | 15.5 |
| 200 | 135.4 | 159.2 | 0.399 | 14.0 |
| 300 | 140.2 | 179.8 | 0.441 | 12.4 |

Sources of the error bar on the first-order volume expansion of S3, added in quadrature
| Source | Arithmetic | Change (10⁻⁶/K) |
| --- | --- | --- |
| supercell, mesh and strain | 141.73 − 140.16 | 1.57 |
| the two theories | 179.76 − 140.16 | 39.60 |
| the potential against DFT | 140.16 × (0.99²/0.90 − 1) | 12.47 |

Limits and warnings
No bar covers anharmonicity beyond the quasi-harmonic level or the functional's error. The test against DFT enters only as overall ratios of the forces in a fixed cell, and strains nothing, so the potential's error can be far over these bars, most of all in the bulk modulus.
With the force constants interpolated between the supercell's own wave vectors, S3 has imaginary modes down to 0.11i THz, which are left out of any sum that meets them. At q = (1/6, −1/42, −1/14) in the conventional cell's reciprocal axes, interpolation gives 0.11i THz, and a supercell that holds that wave vector gives 0.17 THz. So that mode is an artefact of the interpolation.
In S3 50% of the rms force at 600 K isn't harmonic, so its values at that temperature and above are rough.
For Rb in S3 45% of the rms force isn't harmonic at 300 K, so that element's motion is rough from there.
No separate long-range electric term is added to the phonons, so the splitting of longitudinal from transverse optical modes is missing at Γ and rough near it.
Values above room temperature assume that the phase survives.

Wall time and hardware
The relaxation and the phonons at rest, under strain and at each volume, with their tests, in the learned potential, for S3 (20 atoms in the cell): 40 s on one H100 and 20 CPU cores, both shared with up to five other calculations.
